# A search for the voltage window for F1-1: Cs3K4Hg9Au2Cl27

Its self-consistent runs, the preliminary ones and those for corrections included. Energies and band edges depend on the cutoff and k-points, and different programs and functionals share no zero
| Program | Functional | Cutoff (eV) | Cell | Å³/atom | k-points | Energy (eV) | Pressure (GPa) | Largest force (eV/Å) |
| --- | --- | --- | --- | --- | --- | --- | --- | --- |
| VASP | r2scan+rvv10 (spin) | 500 | Cs2Au2Cl6 | 30.196 | 5 | −198.73638 |  | 0.2678 |
| VASP | r2scan+rvv10 | 600 | Cs2Au2Cl6 | 29.588 | 5 | −198.77891 | 0.004 | 0.0011 |
| VASP | r2scan+rvv10 | 600 | Cs2Au2Cl6 | 29.588 | 13 | −198.85734 | −0.043 | 0.1184 |
| VASP | r2scan+rvv10 | 600 | Cs2Au2Cl6 | 29.588 | 12 | −198.86231 | −0.046 | 0.1346 |
| VASP | r2scan+rvv10 (spin) | 500 | Cs9Hg9Cl27 | 33.381 | 3 | −895.74312 |  | 0.1173 |
| VASP | r2scan+rvv10 | 600 | Cs9Hg9Cl27 | 30.975 | 2 | −896.28238 | 0.043 | 0.0135 |
| VASP | r2scan+rvv10 | 600 | Cs9Hg9Cl27 | 30.975 | 6 | −896.29569 | 0.070 | 0.0196 |
| VASP | r2scan+rvv10 (spin) | 500 | Cs1Hg5Cl11 | 29.889 | 6 | −350.19690 |  | 0.0297 |
| VASP | r2scan+rvv10 | 600 | Cs1Hg5Cl11 | 27.801 | 6 | −350.36322 | 0.005 | 0.0137 |
| VASP | r2scan+rvv10 | 600 | Cs1Hg5Cl11 | 27.801 | 16 | −350.36467 | 0.059 | 0.0124 |
| VASP | r2scan+rvv10 (spin) | 500 | K4Hg4Cl12 | 27.496 | 6 | −324.95660 |  | 0.0364 |
| VASP | r2scan+rvv10 | 600 | K4Hg4Cl12 | 26.038 | 4 | −325.11151 | 0.029 | 0.0058 |
| VASP | r2scan+rvv10 | 600 | K4Hg4Cl12 | 26.038 | 16 | −325.11242 | 0.098 | 0.0093 |
| VASP | r2scan+rvv10 (spin) | 500 | Hg2Cl2 | 28.271 | 12 | −111.72820 |  | 0.0287 |
| VASP | r2scan+rvv10 | 600 | Hg2Cl2 | 26.911 | 8 | −111.76092 | −0.021 | 0.0008 |
| VASP | r2scan+rvv10 | 600 | Hg2Cl2 | 26.911 | 27 | −111.76523 | 0.081 | 0.0091 |
| VASP | r2scan+rvv10 (spin) | 500 | K8Hg2Cl12 | 29.088 | 6 | −273.21672 |  | 0.0246 |
| VASP | r2scan+rvv10 | 600 | K8Hg2Cl12 | 27.920 | 4 | −273.32744 | 0.053 | 0.0048 |
| VASP | r2scan+rvv10 | 600 | K8Hg2Cl12 | 27.920 | 8 | −273.32725 | 0.126 | 0.0062 |
| VASP | r2scan+rvv10 (spin) | 500 | K4Au4Cl16 | 28.920 | 5 | −349.40591 |  | 0.5692 |
| VASP | r2scan+rvv10 | 600 | K4Au4Cl16 | 26.948 | 4 | −349.77757 | −0.012 | 0.0129 |
| VASP | r2scan+rvv10 | 600 | K4Au4Cl16 | 26.948 | 14 | −349.77784 | 0.018 | 0.0127 |
| VASP | r2scan+rvv10 (spin) | 500 | K4Au4Cl16 | 28.808 | 5 | −349.57953 |  | 0.0968 |
| VASP | r2scan+rvv10 | 600 | K4Au4Cl16 | 26.826 | 4 | −349.77723 | 0.033 | 0.0219 |
| VASP | r2scan+rvv10 | 600 | K4Au4Cl16 | 26.826 | 14 | −349.77769 | 0.069 | 0.0213 |
| VASP | r2scan+rvv10 (spin) | 500 | Cs2Hg4Cl10 | 31.487 | 6 | −324.31768 |  | 0.0705 |
| VASP | r2scan+rvv10 | 600 | Cs2Hg4Cl10 | 29.067 | 4 | −324.54464 | 0.032 | 0.0276 |
| VASP | r2scan+rvv10 | 600 | Cs2Hg4Cl10 | 29.037 | 5 | −324.55696 | 0.005 | 0.0087 |
| VASP | r2scan+rvv10 | 600 | Cs2Hg4Cl10 | 29.037 | 18 | −324.56315 | 0.065 | 0.0083 |
| VASP | r2scan+rvv10 (spin) | 500 | K1Hg5Cl11 | 28.504 | 6 | −331.78528 |  | 0.0583 |
| VASP | r2scan+rvv10 | 600 | K1Hg5Cl11 | 26.726 | 6 | −331.93546 | 0.022 | 0.0054 |
| VASP | r2scan+rvv10 | 600 | K1Hg5Cl11 | 26.726 | 16 | −331.93671 | 0.098 | 0.0066 |
